# Phonons of Re in DFT: ThMn3Re2

Calculated with VASP (r²SCAN+rVV10) and phonopy.

## The displacements

| Run | Atom | Displacement (Å) | Energy above the undisplaced cell (meV) | Restoring force over displacement (eV/Å²) | Electronic steps |
| --- | --- | --- | --- | --- | --- |
| 1 | Re 1 | −0.0053 −0.0091 0.0170 | 2.73 | 13.320 | 19 |
| 2 | Re 1 | 0.0053 0.0091 −0.0170 | 2.73 | 13.333 | 19 |

## The run that the report quotes

```
DAV:  13    -0.258562299976E+04    0.17686E-03   -0.55833E-04 28264   0.614E-02    0.385E-01
DAV:  14    -0.258562298001E+04    0.19744E-04   -0.14647E-04 27600   0.257E-02    0.307E-01
DAV:  15    -0.258562292198E+04    0.58033E-04   -0.24287E-04 27424   0.343E-02    0.733E-02
DAV:  16    -0.258562291299E+04    0.89950E-05   -0.85607E-05 24936   0.210E-02    0.736E-02
DAV:  17    -0.258562291621E+04   -0.32252E-05   -0.82635E-06 19976   0.640E-03    0.578E-02
DAV:  18    -0.258562291248E+04    0.37351E-05   -0.27719E-06 13848   0.488E-03    0.453E-02
DAV:  19    -0.258562291226E+04    0.21953E-06   -0.36077E-06 16288   0.516E-03
   1 F= -.25856229E+04 E0= -.25855292E+04  d E =-.187363E+00
```

```
  FREE ENERGIE OF THE ION-ELECTRON SYSTEM (eV)
  ---------------------------------------------------
  free  energy   TOTEN  =     -2585.62291226 eV

  energy  without entropy=    -2585.43554880  energy(sigma->0) =    -2585.52923053
 POSITION                                       TOTAL-FORCE (eV/Angst)
 -----------------------------------------------------------------------------------
      0.00527     -7.94718      1.09385        -0.078020     -0.141014      0.213846
      2.75615     -7.95631      1.11084         0.015087     -0.001036      0.000583
      5.51229      1.59126      1.11084         0.004615     -0.000620     -0.011215
     -0.00000     -3.18252      1.11084        -0.000055      0.002210     -0.004155
      2.75615     -3.18252      1.11084         0.001349      0.001347     -0.011390
      5.51229     -3.18252      1.11084         0.030124     -0.009388      0.000711
      6.89036     -0.79563      1.11084        -0.019560      0.019923      0.001128
      1.37807     -5.56941      1.11084         0.032002      0.031314      0.001622
      4.13422     -5.56941      1.11084         0.006040     -0.001646     -0.003987
      6.89036     -5.56941      1.11084         0.014219      0.039102      0.000967
      1.37807     -0.79563      1.11084        -0.003350      0.009363      0.000287
      4.13422     -0.79563      1.11084        -0.000919     -0.006839     -0.002119
      0.00000     -7.95631      5.55422         0.003241     -0.000220      0.004393
      2.75615     -7.95631      5.55422        -0.005205     -0.002835     -0.027380
      5.51229     -7.95631      5.55422         0.002338      0.000345      0.002708
      0.00000     -3.18252      5.55422         0.007114      0.001344     -0.013235
      2.75615     -3.18252      5.55422         0.001324     -0.002592     -0.000172
      5.51229     -3.18252      5.55422         0.008546     -0.005976     -0.016162
     -1.37807     -5.56941      5.55422         0.004245     -0.008504     -0.027552
      1.37807     -5.56941      5.55422        -0.000808     -0.002735     -0.009957
      4.13422     -5.56941      5.55422        -0.005449      0.001853     -0.016823
     -1.37807    -10.34320      5.55422         0.007751      0.007961     -0.034196
      1.37807    -10.34320      5.55422         0.001510      0.004127     -0.012766
      4.13422     -0.79563      5.55422         0.002443     -0.004262     -0.009856
      1.37807     -8.75194      3.33253        -0.024797      0.014837     -0.017746
      4.13422      0.79563      3.33253        -0.006416     -0.000423      0.005320
      6.89037      0.79563      3.33253         0.003293      0.000239      0.000936
      1.37807     -3.97815      3.33253        -0.006822     -0.000669      0.002737
      4.13422     -3.97815      3.33253         0.003670      0.000491     -0.000685
      6.89037     -3.97815      3.33253         0.024965      0.016909     -0.031194
     -0.00000     -6.36505      3.33253        -0.001626     -0.022063     -0.002164
      2.75615     -6.36505      3.33253         0.001442      0.003018      0.012100
      5.51229     -6.36505      3.33253        -0.001550      0.007431     -0.000907
     -0.00000     -1.59126      3.33253        -0.002411      0.002967      0.013707
      2.75615     -1.59126      3.33253        -0.002131      0.006176     -0.002367
      5.51229     -1.59126      3.33253        -0.001642      0.004895      0.012481
      1.37807     -8.75194      7.77591        -0.005649      0.005514      0.000469
      4.13422     -8.75194      7.77591        -0.023680     -0.011182     -0.003309
     -1.37807     -3.97815      7.77591         0.022127     -0.013365     -0.019014
      1.37807     -3.97815      7.77591         0.002134      0.003577     -0.002619
      4.13422     -3.97815      7.77591        -0.005569      0.006234     -0.001030
     -1.37807     -8.75194      7.77591         0.003113      0.005307     -0.001587
     -0.00000     -6.36505      7.77591        -0.001197     -0.003627      0.004599
      2.75615     -6.36505      7.77591         0.000895      0.003433      0.012349
      5.51229     -6.36505      7.77591        -0.002748      0.035213     -0.034633
     -0.00000    -11.13883      7.77591        -0.000204      0.002041      0.012920
      2.75615     -1.59126      7.77591        -0.001291     -0.003433      0.002433
      5.51229     -1.59126      7.77591        -0.002488      0.005257      0.011922
 -----------------------------------------------------------------------------------
    total drift:                               -0.000027     -0.000121     -0.000002
```

## Frequencies at the wave vectors that the supercell holds, in THz

(0.000, 0.000, 0.500): 2.55 2.55 2.55 2.55 5.19 5.19

(−0.333, 0.167, −0.167): 2.91 2.92 3.57 4.56 5.06 5.20

(−0.333, −0.333, 0.333): 2.93 2.93 4.61 4.79 6.13 6.13

(−0.333, 0.167, 0.333): 2.95 3.26 3.68 4.31 5.35 5.49

(0.500, 0.500, 0.500): 2.97 2.97 3.91 3.91 5.86 5.86

(0.500, 0.000, 0.000): 3.27 3.47 3.64 5.31 5.86 6.10

(0.333, 0.333, 0.167): 4.22 4.28 4.28 4.75 6.03 6.03
